# A search for the whole electrode reaction for F1-1: GdTc4Pt12

Its self-consistent runs, the preliminary ones and those for corrections included. Energies and band edges depend on the cutoff and k-points, and different programs and functionals share no zero
| Program | Functional | Cutoff (eV) | Cell | Å³/atom | k-points | Energy (eV) | Pressure (GPa) | Largest force (eV/Å) |
| --- | --- | --- | --- | --- | --- | --- | --- | --- |
| VASP | r2scan+rvv10 (spin) | 500 | Gd1Pt5 | 18.215 | 12 | −299.88495 |  | 0.0000 |
| VASP | r2scan+rvv10 (spin) | 600 | Gd1Pt5 | 17.946 | 12 | −299.96519 | 0.220 | 0.0000 |
| VASP | r2scan+rvv10 (spin) | 500 | Gd2Pt10 | 17.946 | 34 | −599.70750 |  | 0.0031 |
| VASP | r2scan+rvv10 (spin) | 500 | Gd1Pt5 | 17.946 | 35 | −299.85609 |  | 0.0000 |
| VASP | r2scan+rvv10 (spin) | 500 | Gd1Pt5 | 17.946 | 28 | −299.83981 |  | 0.0000 |
| VASP | r2scan+rvv10 (spin) | 500 | Gd2Pt10 | 17.946 | 21 | −599.70807 |  | 0.0000 |
| VASP | r2scan+rvv10 (spin) | 600 | Gd1Pt5 | 17.946 | 50 | −299.90955 | 0.359 | 0.0000 |
| VASP | r2scan+rvv10 (spin) | 600 | Gd1Pt5 | 17.963 | 50 | −299.91306 | 0.025 | 0.0000 |
| VASP | r2scan+rvv10 (spin) | 500 | Tc1Pt3 | 15.021 | 18 | −179.73730 |  | 0.1323 |
| VASP | r2scan+rvv10 | 600 | Tc1Pt3 | 14.784 | 24 | −179.84407 | −0.025 | 0.0014 |
| VASP | r2scan+rvv10 (spin) | 500 | Tc1Pt3 | 14.784 | 50 | −179.84529 |  | 0.0401 |
| VASP | r2scan+rvv10 | 500 | Tc1Pt3 | 14.784 | 50 | −179.84529 |  | 0.0417 |
| VASP | r2scan+rvv10 | 600 | Tc1Pt3 | 14.784 | 192 | −179.86827 | 0.025 | 0.0166 |
| VASP | r2scan+rvv10 (spin) | 500 | Pt5Tc4 | 14.800 | 12 | −361.22052 |  | 0.9284 |
| VASP | r2scan+rvv10 | 600 | Pt5Tc4 | 14.583 | 20 | −361.34827 | −0.032 | 0.0052 |
| VASP | r2scan+rvv10 (spin) | 500 | Pt5Tc4 | 14.583 | 44 | −361.23861 |  | 0.0631 |
| VASP | r2scan+rvv10 | 500 | Pt5Tc4 | 14.583 | 44 | −361.23861 |  | 0.0631 |
| VASP | r2scan+rvv10 | 600 | Pt5Tc4 | 14.583 | 72 | −361.30561 | 0.133 | 0.1099 |
| VASP | r2scan+rvv10 (spin) | 500 | Tc1Pt2 | 14.916 | 18 | −128.69192 |  | 0.0397 |
| VASP | r2scan+rvv10 | 600 | Tc1Pt2 | 14.681 | 30 | −128.67979 | 0.018 | 0.0009 |
| VASP | r2scan+rvv10 (spin) | 500 | Tc1Pt2 | 14.681 | 60 | −128.65950 |  | 0.0625 |
| VASP | r2scan+rvv10 | 500 | Tc1Pt2 | 14.681 | 60 | −128.65950 |  | 0.0643 |
| VASP | r2scan+rvv10 | 600 | Tc1Pt2 | 14.681 | 212 | −128.70064 | 0.130 | 0.0481 |
| VASP | r2scan+rvv10 (spin) | 500 | Tc6Pt2 | 14.521 | 12 | −260.17511 |  | 0.6329 |
| VASP | r2scan+rvv10 | 600 | Tc6Pt2 | 14.286 | 12 | −260.33914 | −0.061 | 0.0029 |
| VASP | r2scan+rvv10 (spin) | 500 | Tc6Pt2 | 14.286 | 35 | −260.33245 |  | 0.1320 |
| VASP | r2scan+rvv10 | 500 | Tc6Pt2 | 14.286 | 35 | −260.33245 |  | 0.1301 |
| VASP | r2scan+rvv10 | 600 | Tc6Pt2 | 14.286 | 40 | −260.34884 | −0.193 | 0.1962 |
| VASP | r2scan+rvv10 | 600 | Tc6Pt2 | 14.245 | 40 | −260.35507 | 0.167 | 0.0241 |
| VASP | r2scan+rvv10 (spin) | 500 | Gd2Pt2 | 22.603 | 17 | −187.65053 |  | 0.0616 |
| VASP | r2scan+rvv10 (spin) | 600 | Gd2Pt2 | 22.313 | 24 | −187.69982 | 0.212 | 0.0063 |
| VASP | r2scan+rvv10 (spin) | 500 | Gd2Pt2 | 22.313 | 51 | −187.66989 |  | 0.0487 |
| VASP | r2scan+rvv10 (spin) | 500 | Gd2Pt2 | 22.313 | 51 | −187.68985 |  | 0.0459 |
| VASP | r2scan+rvv10 (spin) | 500 | Gd4Pt4 | 22.313 | 42 | −375.29243 |  | 0.0510 |
| VASP | r2scan+rvv10 (spin) | 500 | Gd4Pt4 | 22.313 | 33 | −375.27759 |  | 0.0461 |
| VASP | r2scan+rvv10 (spin) | 500 | Gd4Pt4 | 22.313 | 33 | −375.33794 |  | 0.0734 |
| VASP | r2scan+rvv10 (spin) | 500 | Gd4Pt4 | 22.313 | 43 | −375.32175 |  | 0.0607 |
| VASP | r2scan+rvv10 (spin) | 500 | Gd2Pt2 | 22.313 | 62 | −187.69202 |  | 0.0284 |
| VASP | r2scan+rvv10 (spin) | 500 | Gd4Pt4 | 22.313 | 40 | −375.30169 |  | 0.0294 |
| VASP | r2scan+rvv10 (spin) | 500 | Gd2Pt2 | 22.313 | 60 | −187.68373 |  | 0.0252 |
| VASP | r2scan+rvv10 (spin) | 600 | Gd2Pt2 | 22.313 | 216 | −187.72778 | 0.149 | 0.0289 |
| VASP | r2scan+rvv10 (spin) | 500 | Li30Pt8 | 14.686 | 3 | −543.35881 |  | 0.0483 |
| VASP | r2scan+rvv10 | 600 | Li30Pt8 | 14.769 | 4 | −543.62569 | −0.006 | 0.0023 |
| VASP | r2scan+rvv10 | 600 | Li30Pt8 | 14.769 | 10 | −543.53616 | −0.128 | 0.0166 |
| VASP | r2scan+rvv10 (spin) | 500 | Li7Pt2 | 13.911 | 12 | −133.64301 |  | 0.1185 |
| VASP | r2scan+rvv10 | 600 | Li7Pt2 | 13.984 | 12 | −133.70101 | 0.044 | 0.0116 |
| VASP | r2scan+rvv10 | 600 | Li7Pt2 | 13.984 | 50 | −133.71482 | −0.206 | 0.0249 |
| VASP | r2scan+rvv10 (spin) | 500 | Gd2Li2Pt2 | 20.517 | 12 | −195.84535 |  | 0.1062 |
| VASP | r2scan+rvv10 (spin) | 600 | Gd2Li2Pt2 | 20.048 | 15 | −195.91422 | 0.012 | 0.0085 |
| VASP | r2scan+rvv10 (spin) | 500 | Gd2Li2Pt2 | 20.048 | 30 | −195.84129 |  | 0.0235 |
| VASP | r2scan+rvv10 (spin) | 500 | Gd2Li2Pt2 | 20.048 | 30 | −195.84220 |  | 0.0102 |
| VASP | r2scan+rvv10 (spin) | 500 | Gd4Li4Pt4 | 20.048 | 26 | −391.74131 |  | 0.0363 |
| VASP | r2scan+rvv10 (spin) | 500 | Gd4Li4Pt4 | 20.048 | 24 | −391.70913 |  | 0.0080 |
| VASP | r2scan+rvv10 (spin) | 500 | Gd2Li2Pt2 | 20.048 | 39 | −195.84401 |  | 0.0113 |
| VASP | r2scan+rvv10 (spin) | 600 | Gd4Li4Pt4 | 20.048 | 50 | −391.81200 | −0.001 | 0.0301 |
| VASP | r2scan+rvv10 (spin) | 500 | Li2Pt1 | 13.368 | 20 | −60.62685 |  | 0.0000 |
| VASP | r2scan+rvv10 | 600 | Li2Pt1 | 13.152 | 25 | −60.75527 | −0.032 | 0.0000 |
| VASP | r2scan+rvv10 (spin) | 500 | Li2Pt1 | 13.152 | 70 | −60.69817 |  | 0.0000 |
| VASP | r2scan+rvv10 | 500 | Li2Pt1 | 13.152 | 70 | −60.69817 |  | 0.0000 |
| VASP | r2scan+rvv10 | 600 | Li2Pt1 | 13.152 | 231 | −60.74931 | −0.143 | 0.0000 |
| VASP | r2scan+rvv10 (spin) | 500 | Tc2 | 14.370 | 24 | −51.91767 |  | 0.0000 |
| VASP | r2scan+rvv10 | 600 | Tc2 | 14.127 | 64 | −51.92848 | −0.022 | 0.0000 |
| VASP | r2scan+rvv10 (spin) | 500 | Tc2 | 14.127 | 120 | −51.91088 |  | 0.0000 |
| VASP | r2scan+rvv10 | 500 | Tc2 | 14.127 | 120 | −51.91088 |  | 0.0000 |
| VASP | r2scan+rvv10 | 600 | Tc2 | 14.127 | 280 | −51.92471 | −0.167 | 0.0000 |
